# Charges and bonding: Na3Li3In3Ga3Cu4C4, polymorph S1 (part 1 of 2)

The nominal charges in Na3Li3In3Ga3Cu4C4 are Na +1, Li +1, In +1, Ga +1, Cu +1 and C -4.

It is one ordered structure, in space group P1.

Bader's analysis divides space at the surfaces across which the electron density has no gradient, so that each nucleus has a basin. The basins were found in the density of all electrons, rebuilt from the projector-augmented waves, with the weights of Yu and Trinkle in critic2. The smooth valence density was then added up in them, since a grid can't resolve the cusps at the nuclei.

The cell has 60 atoms, and these vectors in Å, which fix the axes x, y and z and all fractional coordinates: a₁ = (6.3019, -0.0209, 0.0099); a₂ = (-1.8530, 9.1063, -0.0105); a₃ = (-2.1891, -1.1222, 17.4803). The density is that of r²SCAN+rVV10 in VASP at 600 eV, on a 6×4×2 mesh of k-points, and is tabulated on a grid of 108×160×300 points.

```
       N       E                     dE             d eps       ncg     rms          rms(c)
DAV:   1    -0.613662886568E+03   -0.61366E+03   -0.13124E+01 27904   0.333E+01    0.135E+01
DAV:   2    -0.613173878167E+03    0.48901E+00   -0.14188E+01 29304   0.468E+01    0.105E+01
DAV:   3    -0.612157115068E+03    0.10168E+01   -0.36224E+00 28792   0.316E+01    0.273E+00
DAV:   4    -0.612202023508E+03   -0.44908E-01   -0.10154E+00 32816   0.898E+00    0.245E+00
DAV:   5    -0.612224940762E+03   -0.22917E-01   -0.28186E-01 33856   0.393E+00    0.194E+00
DAV:   6    -0.612227449710E+03   -0.25089E-02   -0.62684E-02 31664   0.289E+00    0.121E+00
DAV:   7    -0.612230454810E+03   -0.30051E-02   -0.32022E-02 31120   0.226E+00    0.686E-01
DAV:   8    -0.612229301987E+03    0.11528E-02   -0.15527E-02 28624   0.170E+00    0.327E-01
DAV:   9    -0.612229442084E+03   -0.14010E-03   -0.55750E-03 30944   0.684E-01    0.246E-01
DAV:  10    -0.612229517259E+03   -0.75174E-04   -0.18319E-03 31808   0.383E-01    0.210E-01
DAV:  11    -0.612229445241E+03    0.72017E-04   -0.47054E-04 27432   0.167E-01    0.149E-01
DAV:  12    -0.612229297460E+03    0.14778E-03   -0.22099E-04 20328   0.217E-01    0.674E-02
DAV:  13    -0.612229303093E+03   -0.56329E-05   -0.31167E-05 13064   0.115E-01
   1 F= -.61222930E+03 E0= -.61220563E+03  d E =-.473447E-01
```

This is critic2's table, with the atoms in order of atomic number. Volumes are in bohr³, each of 0.14818 Å³. The last column has the valence electrons in each basin, and the columns cp, ncp and mult, which label the sites, aren't used. Nor are Pop and Lap, the sums of the whole density and its Laplacian, which the cusps spoil.

```
* Integrated atomic properties
# Integrable properties 1 to 4
# Id   cp   ncp   Name  Z   mult     Volume            Pop             Lap          electrons
  1    1    1      Li   3   --   2.37987409E+01  2.12148462E+00  2.85447361E-02  2.12117629E+00
  2    2    2      Li   3   --   2.79226543E+01  2.13458342E+00  1.13081763E-02  2.13462546E+00
  3    3    3      Li   3   --   2.74657606E+01  2.13231906E+00  1.26188240E+00  2.13224033E+00
  4    4    4      Li   3   --   2.38557763E+01  2.12231807E+00  4.70949671E-02  2.12230725E+00
  5    5    5      Li   3   --   2.36490367E+01  2.12271653E+00  5.10004734E-02  2.12196644E+00
  6    6    6      Li   3   --   2.32100730E+01  2.12324056E+00  3.13161470E-02  2.12312977E+00
  7    7    7      Li   3   --   2.66230483E+01  2.12975376E+00  2.10427924E-01  2.12972718E+00
  8    8    8      Li   3   --   2.33911066E+01  2.12116289E+00  9.82324840E-02  2.12136820E+00
  9    9    9      Li   3   --   2.65021963E+01  2.13126011E+00 -4.38066567E-02  2.13058451E+00
  10   10   10     C    6   --   1.34707768E+02  6.40491397E+00 -3.16554201E-01  4.38984500E+00
  11   11   11     C    6   --   1.38032066E+02  6.44718976E+00  1.22504029E-01  4.41795150E+00
  12   12   12     C    6   --   1.68091805E+02  7.31494590E+00  1.16769624E-01  5.31250656E+00
  13   13   13     C    6   --   1.32717887E+02  6.45594341E+00 -3.88169798E-02  4.45349115E+00
  14   14   14     C    6   --   1.44108043E+02  6.47326027E+00 -1.82955187E-01  4.47119238E+00
  15   15   15     C    6   --   1.41554302E+02  6.47440508E+00 -1.58107783E-02  4.47228618E+00
  16   16   16     C    6   --   1.45836075E+02  6.55835541E+00 -2.09464957E-01  4.55733023E+00
  17   17   17     C    6   --   1.31106243E+02  6.37880100E+00  1.25091134E-02  4.38191235E+00
  18   18   18     C    6   --   1.39254174E+02  6.44445815E+00  7.51852343E-02  4.44477063E+00
  19   19   19     C    6   --   1.38656905E+02  6.73942221E+00  1.52262210E-01  4.72557324E+00
  20   20   20     C    6   --   1.37354744E+02  6.52397712E+00 -1.46941172E-01  4.53237808E+00
  21   21   21     C    6   --   1.40579393E+02  6.47030622E+00 -1.99305638E-02  4.47047869E+00
  22   22   22     Na   11  --   7.03152226E+01  1.03864776E+01  1.15831244E-01  6.18329971E+00
  23   23   23     Na   11  --   6.74159322E+01  1.01891187E+01 -6.72841584E-01  6.16208826E+00
  24   24   24     Na   11  --   6.64863938E+01  1.02286321E+01 -1.90540684E-01  6.18310720E+00
  25   25   25     Na   11  --   7.04956949E+01  1.01385054E+01 -6.64740333E-02  6.18591203E+00
  26   26   26     Na   11  --   6.58211170E+01  1.01709069E+01  8.44567352E-02  6.16830275E+00
  27   27   27     Na   11  --   7.59337763E+01  1.00855243E+01  2.04110221E-01  6.16865434E+00
  28   28   28     Na   11  --   6.97466928E+01  1.00758264E+01  2.98682409E-02  6.15878482E+00
  29   29   29     Na   11  --   6.65792970E+01  1.01520673E+01 -4.07124122E-02  6.14553794E+00
  30   30   30     Na   11  --   7.37381919E+01  1.01477519E+01 -3.84364715E-02  6.17552666E+00
  31   31   31     Cu   29  --   8.85699989E+01  2.89574770E+01 -5.66955026E-01  1.12135144E+01
  32   32   32     Cu   29  --   9.13125904E+01  2.83652917E+01  2.72206612E-01  1.12315980E+01
  33   33   33     Cu   29  --   8.38234259E+01  2.87097368E+01  1.83185523E+00  1.11727322E+01
  34   34   34     Cu   29  --   9.11106393E+01  2.83907032E+01  2.78599914E-01  1.11970508E+01
  35   35   35     Cu   29  --   9.01199691E+01  2.84947081E+01  3.78106434E-01  1.12153390E+01
  36   36   36     Cu   29  --   8.46570417E+01  2.85639841E+01 -6.55324297E-02  1.11886696E+01
  37   37   37     Cu   29  --   1.07578301E+02  2.79498976E+01 -3.26183267E+00  1.12334266E+01
  38   38   38     Cu   29  --   9.23119698E+01  2.86391356E+01  2.69917246E+00  1.12509106E+01
  39   39   39     Cu   29  --   8.47853790E+01  3.87326067E+01 -1.11102559E+00  1.12318132E+01
  40   40   40     Cu   29  --   9.01912621E+01  3.06810296E+01  3.64575564E-01  1.12007636E+01
  41   41   41     Cu   29  --   8.84744250E+01  2.83437860E+01 -1.52749527E-01  1.11114884E+01
  42   42   42     Cu   29  --   9.06235903E+01  2.93030838E+01 -6.46118203E-01  1.12166254E+01
  43   43   43     Ga   31  --   1.32741979E+02  3.02497534E+01 -9.12816671E-01  1.30663248E+01
  44   44   44     Ga   31  --   1.45485433E+02  2.99173189E+01 -3.32036603E-02  1.30693024E+01
  45   45   45     Ga   31  --   1.14227781E+02  3.30114531E+01  1.31266727E+00  1.30102047E+01
  46   46   46     Ga   31  --   9.19382091E+01  3.03680917E+01  1.51700208E+00  1.28822408E+01
  47   47   47     Ga   31  --   9.39787418E+01  3.04482570E+01 -4.76944222E-01  1.29064461E+01
  48   48   48     Ga   31  --   1.24198525E+02  3.07485802E+01  7.92395424E-01  1.29726128E+01
  49   49   49     Ga   31  --   2.42418515E+02  3.02922613E+01 -6.77241956E-02  1.35777442E+01
  50   50   50     Ga   31  --   2.06812835E+02  3.08136950E+01  5.87353956E-01  1.36384556E+01
  51   51   51     Ga   31  --   9.86133555E+01  2.96505026E+01 -1.96653446E-01  1.28433771E+01
  52   52   52     In   49  --   1.67781648E+02  4.73828411E+01 -1.98663699E+00  1.29396586E+01
  53   53   53     In   49  --   1.62537987E+02  4.80056816E+01  5.52796068E-02  1.29407978E+01
  54   54   54     In   49  --   2.27814115E+02  4.83975201E+01  5.79361391E-01  1.33820206E+01
  55   55   55     In   49  --   2.56034921E+02  4.80219823E+01 -2.94836559E-01  1.33561929E+01
  56   56   56     In   49  --   1.69560336E+02  4.74526755E+01  4.65821957E-01  1.30018227E+01
  57   57   57     In   49  --   1.51179019E+02  4.73633768E+01  5.53134261E-01  1.27977597E+01
  58   58   58     In   49  --   1.65077912E+02  4.72698712E+01 -3.52805940E-01  1.29423289E+01
  59   59   59     In   49  --   2.73545995E+02  4.78956646E+01  6.03391133E-01  1.35224759E+01
  60   60   60     In   49  --   2.32216991E+02  6.30676185E+01 -2.68083293E+00  1.34227675E+01
  61    --   --    ??   --  --   1.94771859E+01  9.26489411E-01 -1.06022106E-01  9.27165020E-01
  62    --   --    ??   --  --   1.18015338E+01  5.65624362E-01  1.37898007E-03  5.65998415E-01
  63    --   --    ??   --  --   1.82011183E+01  8.77729181E-01  8.51620020E-03  8.78371300E-01
  64    --   --    ??   --  --   1.71084511E+01  7.89056922E-01 -2.74752845E-02  7.89553835E-01
  65    --   --    ??   --  --   1.46427115E+01  8.03804695E-01 -3.06712971E-02  8.04396223E-01
------------------------------------------------------------------------------------------------
  Sum                            6.76590401E+03  1.26885092E+03 -7.51464863E-13  5.04000005E+02
```

critic2 took 22.0 s, reading the grids included, with 16 threads (AMD EPYC).

The basins hold 504.000 of the cell's 504 valence electrons, and fill 1002.60 of its 1002.60 Å³. An atom's charge is the valence count that the calculation gives it, less the electrons N in its basin. Its radius is that of a sphere of the basin's volume.

| Site | Atoms | Fractional position | Valence | N | Charge (e) | Volume (Å³) | Radius (Å) |
| --- | --- | --- | --- | --- | --- | --- | --- |
| Na1 | 1 | 0.509 0.526 0.616 | 7 | 6.183 | +0.817 | 10.42 | 1.35 |
| Na2 | 1 | 0.686 0.859 0.493 | 7 | 6.162 | +0.838 | 9.99 | 1.34 |
| Na3 | 1 | 0.099 0.329 0.223 | 7 | 6.183 | +0.817 | 9.85 | 1.33 |
| Na4 | 1 | 0.579 0.263 0.226 | 7 | 6.186 | +0.814 | 10.45 | 1.36 |
| Na5 | 1 | 0.999 0.535 0.507 | 7 | 6.168 | +0.832 | 9.75 | 1.33 |
| Na6 | 1 | 0.885 0.204 0.611 | 7 | 6.169 | +0.831 | 11.25 | 1.39 |
| Na7 | 1 | 0.347 0.195 0.499 | 7 | 6.159 | +0.841 | 10.34 | 1.35 |
| Na8 | 1 | 0.952 0.010 0.360 | 7 | 6.146 | +0.854 | 9.87 | 1.33 |
| Na9 | 1 | 0.252 0.888 0.608 | 7 | 6.176 | +0.824 | 10.93 | 1.38 |
| Li1 | 1 | 0.652 0.345 0.393 | 3 | 2.121 | +0.879 | 3.53 | 0.94 |
| Li2 | 1 | 0.146 0.998 0.182 | 3 | 2.135 | +0.865 | 4.14 | 1.00 |
| Li3 | 1 | 0.625 0.844 0.170 | 3 | 2.132 | +0.868 | 4.07 | 0.99 |
| Li4 | 1 | 0.458 0.012 0.387 | 3 | 2.122 | +0.878 | 3.54 | 0.95 |
| Li5 | 1 | 0.168 0.376 0.396 | 3 | 2.122 | +0.878 | 3.50 | 0.94 |
| Li6 | 1 | 0.292 0.700 0.400 | 3 | 2.123 | +0.877 | 3.44 | 0.94 |
| Li7 | 1 | 0.805 0.626 0.228 | 3 | 2.130 | +0.870 | 3.95 | 0.98 |
| Li8 | 1 | 0.792 0.655 0.384 | 3 | 2.121 | +0.879 | 3.47 | 0.94 |
| Li9 | 1 | 0.306 0.669 0.252 | 3 | 2.131 | +0.869 | 3.93 | 0.98 |
| In1 | 1 | 0.435 0.717 0.768 | 13 | 12.940 | +0.060 | 24.86 | 1.81 |
| In2 | 1 | 0.155 0.230 0.044 | 13 | 12.941 | +0.059 | 24.09 | 1.79 |
| In3 | 1 | 0.415 0.519 0.111 | 13 | 13.382 | -0.382 | 33.76 | 2.00 |
| In4 | 1 | 0.025 0.558 0.687 | 13 | 13.356 | -0.356 | 37.94 | 2.08 |
| In5 | 1 | 0.380 0.966 0.042 | 13 | 13.002 | -0.002 | 25.13 | 1.82 |
| In6 | 1 | 0.634 0.063 0.801 | 13 | 12.798 | +0.202 | 22.40 | 1.75 |
| In7 | 1 | 0.132 0.066 0.771 | 13 | 12.942 | +0.058 | 24.46 | 1.80 |
| In8 | 1 | 0.776 0.860 0.671 | 13 | 13.523 | -0.523 | 40.54 | 2.13 |
| In9 | 1 | 0.074 0.719 0.106 | 13 | 13.423 | -0.423 | 34.41 | 2.02 |
| Ga1 | 1 | 0.753 0.376 0.771 | 13 | 13.066 | -0.066 | 19.67 | 1.67 |
| Ga2 | 1 | 0.727 0.341 0.067 | 13 | 13.069 | -0.069 | 21.56 | 1.73 |
| Ga3 | 1 | 0.943 0.751 0.806 | 13 | 13.010 | -0.010 | 16.93 | 1.59 |
| Ga4 | 1 | 0.710 0.345 0.921 | 13 | 12.882 | +0.118 | 13.62 | 1.48 |
| Ga5 | 1 | 0.022 0.999 0.927 | 13 | 12.906 | +0.094 | 13.93 | 1.49 |
| Ga6 | 1 | 0.326 0.388 0.799 | 13 | 12.973 | +0.027 | 18.40 | 1.64 |
| Ga7 | 1 | 0.421 0.223 0.681 | 13 | 13.578 | -0.578 | 35.92 | 2.05 |
| Ga8 | 1 | 0.797 0.098 0.118 | 13 | 13.639 | -0.639 | 30.65 | 1.94 |
| Ga9 | 1 | 0.388 0.684 0.965 | 13 | 12.843 | +0.157 | 14.61 | 1.52 |
| Cu1 | 1 | 0.664 0.571 0.867 | 11 | 11.213 | -0.213 | 13.12 | 1.46 |
| Cu2 | 1 | 0.052 0.491 0.997 | 11 | 11.232 | -0.232 | 13.53 | 1.48 |
| Cu3 | 1 | 0.013 0.737 0.949 | 11 | 11.173 | -0.173 | 12.42 | 1.44 |
| Cu4 | 1 | 0.022 0.258 0.879 | 11 | 11.197 | -0.197 | 13.50 | 1.48 |
| Cu5 | 1 | 0.365 0.161 0.917 | 11 | 11.215 | -0.215 | 13.35 | 1.47 |
| Cu6 | 1 | 0.368 0.423 0.944 | 11 | 11.189 | -0.189 | 12.54 | 1.44 |
| Cu7 | 1 | 0.774 0.866 0.035 | 11 | 11.233 | -0.233 | 15.94 | 1.56 |
| Cu8 | 1 | 0.316 0.892 0.881 | 11 | 11.251 | -0.251 | 13.68 | 1.48 |
| Cu9 | 1 | 0.676 0.831 0.897 | 11 | 11.232 | -0.232 | 12.56 | 1.44 |
| Cu10 | 1 | 0.716 0.094 0.963 | 11 | 11.201 | -0.201 | 13.36 | 1.47 |
| Cu11 | 1 | 0.071 0.530 0.855 | 11 | 11.111 | -0.111 | 13.11 | 1.46 |
| Cu12 | 1 | 0.716 0.587 0.014 | 11 | 11.217 | -0.217 | 13.43 | 1.47 |
| C1 | 1 | 0.396 0.538 0.476 | 4 | 4.390 | -0.390 | 19.96 | 1.68 |
| C2 | 1 | 0.584 0.531 0.463 | 4 | 4.418 | -0.418 | 20.45 | 1.70 |
| C3 | 1 | 0.269 0.121 0.286 | 4 | 5.312 | -1.312 | 24.91 | 1.81 |
| C4 | 1 | 0.324 0.214 0.341 | 4 | 4.454 | -0.454 | 19.67 | 1.67 |
| C5 | 1 | 0.752 0.149 0.458 | 4 | 4.471 | -0.471 | 21.35 | 1.72 |
| C6 | 1 | 0.927 0.242 0.461 | 4 | 4.472 | -0.472 | 20.98 | 1.71 |
| C7 | 1 | 0.657 0.782 0.285 | 4 | 4.557 | -0.557 | 21.61 | 1.73 |
| C8 | 1 | 0.562 0.815 0.339 | 4 | 4.382 | -0.382 | 19.43 | 1.67 |
| C9 | 1 | 0.225 0.908 0.462 | 4 | 4.445 | -0.445 | 20.64 | 1.70 |
| C10 | 1 | 0.058 0.807 0.457 | 4 | 4.726 | -0.726 | 20.55 | 1.70 |
| C11 | 1 | 0.052 0.548 0.312 | 4 | 4.532 | -0.532 | 20.35 | 1.69 |
| C12 | 1 | 0.877 0.457 0.316 | 4 | 4.471 | -0.471 | 20.83 | 1.71 |

The density also has 5 maxima away from the nuclei, whose 3.97 electrons a cell belong to no atom here. The largest holds 0.93.

For an error bar the charges were found again in r²SCAN with lighter settings: 500 eV, a 4×3×2 mesh, a grid of 90×128×250 points and no rVV10.

```
* Integrated atomic properties
# Integrable properties 1 to 4
# Id   cp   ncp   Name  Z   mult     Volume            Pop             Lap          electrons
  1    1    1      Li   3   --   2.39347344E+01  2.12080191E+00  1.06539820E-01  2.12127343E+00
  2    2    2      Li   3   --   2.81557254E+01  2.13556367E+00  3.13511565E-01  2.13575707E+00
  3    3    3      Li   3   --   2.76713729E+01  2.13310861E+00 -1.92570682E-01  2.13323805E+00
  4    4    4      Li   3   --   2.39703592E+01  2.12166038E+00  3.54722806E-02  2.12257998E+00
  5    5    5      Li   3   --   2.37923960E+01  2.12502822E+00 -2.32846965E-01  2.12235751E+00
  6    6    6      Li   3   --   2.33465908E+01  2.12303622E+00  2.49923206E-02  2.12337452E+00
  7    7    7      Li   3   --   2.69020110E+01  2.13128660E+00  5.73505088E-02  2.13098698E+00
  8    8    8      Li   3   --   2.35575545E+01  2.12241336E+00  2.20277804E-02  2.12190250E+00
  9    9    9      Li   3   --   2.68321822E+01  2.13115355E+00 -3.16886200E-02  2.13187711E+00
  10   10   10     C    6   --   1.35587598E+02  6.45499966E+00  4.41240429E-01  4.44246879E+00
  11   11   11     C    6   --   1.36718441E+02  6.36643766E+00 -1.44316718E-02  4.36884172E+00
  12   12   12     C    6   --   1.50935319E+02  6.44826069E+00 -3.52302241E-01  4.46027069E+00
  13   13   13     C    6   --   1.32090311E+02  6.43165254E+00  4.87114386E-02  4.43784294E+00
  14   14   14     C    6   --   1.43362476E+02  6.44849325E+00  6.30815616E-01  4.45436307E+00
  15   15   15     C    6   --   1.43604054E+02  6.58039365E+00 -1.83224835E-01  4.58148701E+00
  16   16   16     C    6   --   1.43901044E+02  6.50603569E+00 -2.42030612E-02  4.47541207E+00
  17   17   17     C    6   --   1.34536135E+02  6.54569186E+00 -1.01646047E-01  4.55697618E+00
  18   18   18     C    6   --   1.39827360E+02  6.48241426E+00  1.89642370E-01  4.48750235E+00
  19   19   19     C    6   --   1.31714301E+02  6.41619594E+00  4.43470038E-02  4.40722538E+00
  20   20   20     C    6   --   1.38989066E+02  6.64564686E+00  7.65702559E-02  4.63488267E+00
  21   21   21     C    6   --   1.39610314E+02  6.43511215E+00 -2.50576557E-01  4.43226306E+00
  22   22   22     Na   11  --   7.03679228E+01  1.02244366E+01  5.89730620E-02  6.18208166E+00
  23   23   23     Na   11  --   6.76026504E+01  1.02001385E+01  2.03712529E-01  6.16164295E+00
  24   24   24     Na   11  --   6.65290478E+01  1.04921444E+01  4.90894020E-01  6.18219206E+00
  25   25   25     Na   11  --   7.06841745E+01  1.00615003E+01  2.46596758E-01  6.18539982E+00
  26   26   26     Na   11  --   6.60304827E+01  1.01012408E+01 -3.87580331E-01  6.16832556E+00
  27   27   27     Na   11  --   7.60833382E+01  1.01913073E+01 -2.85451864E-01  6.16780372E+00
  28   28   28     Na   11  --   6.99791577E+01  1.01760056E+01 -1.53311293E-01  6.15845579E+00
  29   29   29     Na   11  --   6.67865283E+01  1.01060411E+01 -1.78274048E-01  6.14508392E+00
  30   30   30     Na   11  --   7.39262390E+01  1.01301256E+01  5.37674594E-02  6.17456865E+00
  31   31   31     Cu   29  --   8.84468191E+01  2.91998473E+01  7.36336961E-01  1.12104000E+01
  32   32   32     Cu   29  --   9.14156653E+01  2.88533528E+01  3.96786422E-01  1.12324814E+01
  33   33   33     Cu   29  --   8.38584201E+01  2.81347379E+01 -1.23795595E+00  1.11715982E+01
  34   34   34     Cu   29  --   9.12479674E+01  3.38786729E+01 -3.44442783E-01  1.11979842E+01
  35   35   35     Cu   29  --   9.03164937E+01  2.83080200E+01 -1.82057981E+00  1.12207655E+01
  36   36   36     Cu   29  --   8.47363212E+01  3.72784894E+01  5.26650907E+00  1.11896885E+01
  37   37   37     Cu   29  --   1.07518347E+02  2.87211825E+01  1.33596469E+00  1.12333706E+01
  38   38   38     Cu   29  --   9.24628524E+01  2.84920296E+01  4.19941117E-01  1.12522072E+01
  39   39   39     Cu   29  --   8.48518355E+01  2.85203483E+01 -2.48618298E-01  1.12312253E+01
  40   40   40     Cu   29  --   9.03076396E+01  2.86285149E+01 -1.16566498E+00  1.12011446E+01
  41   41   41     Cu   29  --   8.85313772E+01  2.83653809E+01 -6.02774173E-01  1.11101618E+01
  42   42   42     Cu   29  --   9.05555248E+01  2.78606354E+01  1.80669219E-01  1.12122840E+01
  43   43   43     Ga   31  --   1.32721832E+02  3.20456583E+01 -1.11876545E-01  1.30680422E+01
  44   44   44     Ga   31  --   1.45309916E+02  2.97251450E+01  1.09987455E+00  1.30687347E+01
  45   45   45     Ga   31  --   1.14227157E+02  3.01916223E+01 -5.73912146E-01  1.30130956E+01
  46   46   46     Ga   31  --   9.21615533E+01  3.39913594E+01 -2.20434673E+00  1.28951673E+01
  47   47   47     Ga   31  --   9.40947033E+01  3.99267062E+01  3.09704965E+00  1.29143897E+01
  48   48   48     Ga   31  --   1.23894016E+02  2.95174173E+01  1.21636072E+00  1.29691365E+01
  49   49   49     Ga   31  --   2.42672916E+02  3.02596580E+01 -3.22444423E-01  1.35830649E+01
  50   50   50     Ga   31  --   2.06793146E+02  3.01405650E+01  2.23553584E-01  1.36410919E+01
  51   51   51     Ga   31  --   9.85419136E+01  2.99150945E+01 -1.87447703E+00  1.28461970E+01
  52   52   52     In   49  --   1.67790956E+02  4.92830126E+01  2.49815152E-01  1.29398576E+01
  53   53   53     In   49  --   1.62217243E+02  4.75028982E+01 -6.25400758E-01  1.29327724E+01
  54   54   54     In   49  --   2.27770003E+02  4.73935860E+01 -1.55305664E+00  1.33822687E+01
  55   55   55     In   49  --   2.56145871E+02  4.74475988E+01  5.81864371E-01  1.33561006E+01
  56   56   56     In   49  --   1.69283200E+02  4.70377591E+01 -1.27825352E+00  1.29936087E+01
  57   57   57     In   49  --   1.50766494E+02  6.28111340E+01  5.39806169E+00  1.27885679E+01
  58   58   58     In   49  --   1.64726234E+02  4.73239490E+01 -7.06238320E+00  1.29372168E+01
  59   59   59     In   49  --   2.73850961E+02  5.08254252E+01 -4.21467330E-01  1.35275780E+01
  60   60   60     In   49  --   2.32085118E+02  4.76690595E+01  4.21571829E-01  1.34205506E+01
  61    --   --    ??   --  --   1.94693160E+01  9.22884829E-01 -1.76604173E-02  9.23543168E-01
  62    --   --    ??   --  --   1.73757802E+01  8.66947317E-01 -1.61969103E-04  8.67270770E-01
  63    --   --    ??   --  --   1.76252956E+01  8.40631424E-01  4.61689086E-02  8.41125747E-01
  64    --   --    ??   --  --   1.63579650E+01  7.83597012E-01 -1.29043310E-02  7.84161610E-01
  65    --   --    ??   --  --   1.51786134E+01  6.96508395E-01  8.73866429E-02  6.96931076E-01
  66    --   --    ??   --  --   1.35656589E+01  7.37256870E-01  6.34094506E-02  7.37790176E-01
------------------------------------------------------------------------------------------------
  Sum                            6.76590401E+03  1.28268501E+03  8.17987345E-12  5.04000012E+02
```

critic2 took 9.7 s, reading the grids included, with 16 threads (AMD EPYC).

The error bar is the size of the change in each element's mean. It covers the settings, but neither the functional nor the choice of how to divide space.

| Element | First run (e) | Lighter settings (e) | ± |
| --- | --- | --- | --- |
| Na | +0.830 | +0.830 | 0.001 |
| Li | +0.874 | +0.873 | 0.001 |
| In | -0.145 | -0.142 | 0.003 |
| Ga | -0.107 | -0.111 | 0.004 |
| Cu | -0.205 | -0.205 | 0.000 |
| C | -0.552 | -0.478 | 0.074 |

Hirshfeld's rule divides space otherwise. It shares the density at each point among the atoms in proportion to their free, neutral densities, and usually gives smaller charges. Here it was applied to the smooth valence density of the first run.

```
* Integrated atomic properties
# Integrable properties 1 to 4
# Id   cp   ncp   Name  Z   mult     Volume            Pop             Lap          electrons
  1    1    1      Li   3   --   8.71517552E+01  2.85742697E+00  1.11203087E+00  2.83974493E+00
  2    2    2      Li   3   --   1.02786582E+02  2.92474849E+00  9.99967393E-01  2.90651725E+00
  3    3    3      Li   3   --   9.54869933E+01  2.93297551E+00  1.01920442E+00  2.91554368E+00
  4    4    4      Li   3   --   8.88856647E+01  2.86195247E+00  1.16786701E+00  2.84310490E+00
  5    5    5      Li   3   --   8.40100278E+01  2.86222590E+00  1.16537649E+00  2.84255799E+00
  6    6    6      Li   3   --   8.24722112E+01  2.85679471E+00  1.06223775E+00  2.83982605E+00
  7    7    7      Li   3   --   9.46157912E+01  2.89035924E+00  9.42160843E-01  2.87290010E+00
  8    8    8      Li   3   --   8.11499857E+01  2.85829803E+00  1.11796954E+00  2.84092642E+00
  9    9    9      Li   3   --   9.68446921E+01  2.87470077E+00  8.91619146E-01  2.85684438E+00
  10   10   10     C    6   --   8.88521088E+01  6.26000363E+00 -7.90109242E-01  4.25191988E+00
  11   11   11     C    6   --   8.90874551E+01  6.24039216E+00 -8.48135903E-01  4.21807829E+00
  12   12   12     C    6   --   9.13270269E+01  6.24428703E+00 -7.29095086E-01  4.24795901E+00
  13   13   13     C    6   --   8.58084187E+01  6.23315885E+00 -8.30494435E-01  4.23828859E+00
  14   14   14     C    6   --   9.11440451E+01  6.24114165E+00 -8.16820495E-01  4.24455987E+00
  15   15   15     C    6   --   9.10558580E+01  6.23551250E+00 -8.11921210E-01  4.23875232E+00
  16   16   16     C    6   --   8.81228500E+01  6.23625887E+00 -8.45592519E-01  4.24640345E+00
  17   17   17     C    6   --   8.57315388E+01  6.20014796E+00 -8.51842946E-01  4.21306147E+00
  18   18   18     C    6   --   8.98062030E+01  6.24213433E+00 -7.81856056E-01  4.24818500E+00
  19   19   19     C    6   --   8.82982244E+01  6.25232421E+00 -7.87329252E-01  4.24452099E+00
  20   20   20     C    6   --   8.47302666E+01  6.20515934E+00 -8.81076614E-01  4.22423592E+00
  21   21   21     C    6   --   8.65940262E+01  6.20377682E+00 -8.69904824E-01  4.21253039E+00
  22   22   22     Na   11  --   1.38437984E+02  1.10274918E+01  5.50563813E-01  6.82246608E+00
  23   23   23     Na   11  --   1.30493733E+02  1.07835344E+01  5.08276674E-01  6.75963001E+00
  24   24   24     Na   11  --   1.23644014E+02  1.08246406E+01  4.04027739E-01  6.78299304E+00
  25   25   25     Na   11  --   1.32679886E+02  1.07260268E+01  4.04879785E-01  6.77854162E+00
  26   26   26     Na   11  --   1.29353136E+02  1.07740376E+01  4.64626646E-01  6.77559163E+00
  27   27   27     Na   11  --   1.51047560E+02  1.07142232E+01  5.84382484E-01  6.79671002E+00
  28   28   28     Na   11  --   1.35803259E+02  1.06640855E+01  5.11877192E-01  6.75299000E+00
  29   29   29     Na   11  --   1.25511541E+02  1.07062337E+01  4.41027355E-01  6.70498414E+00
  30   30   30     Na   11  --   1.45309152E+02  1.07833532E+01  5.72374651E-01  6.80718467E+00
  31   31   31     Cu   29  --   8.23018801E+01  2.87097697E+01 -8.33374901E-01  1.09918424E+01
  32   32   32     Cu   29  --   8.44599443E+01  2.81140420E+01 -7.85618419E-01  1.09957447E+01
  33   33   33     Cu   29  --   7.96116577E+01  2.85120175E+01 -6.83861618E-01  1.09945553E+01
  34   34   34     Cu   29  --   8.49666727E+01  2.81581680E+01 -8.25133811E-01  1.09846631E+01
  35   35   35     Cu   29  --   8.38882759E+01  2.82625513E+01 -8.23294057E-01  1.10006332E+01
  36   36   36     Cu   29  --   8.03445557E+01  2.83542176E+01 -7.38980216E-01  1.10001045E+01
  37   37   37     Cu   29  --   9.46926094E+01  2.76780071E+01 -8.45926000E-01  1.09785209E+01
  38   38   38     Cu   29  --   8.48038435E+01  2.83627498E+01 -8.48942260E-01  1.09916108E+01
  39   39   39     Cu   29  --   7.96424294E+01  3.84897254E+01 -9.63246512E-01  1.10074095E+01
  40   40   40     Cu   29  --   8.41622025E+01  3.04414298E+01 -8.88269732E-01  1.09820974E+01
  41   41   41     Cu   29  --   8.46970013E+01  2.81823758E+01 -7.63184549E-01  1.09742342E+01
  42   42   42     Cu   29  --   8.46905992E+01  2.90628291E+01 -7.95842437E-01  1.09930512E+01
  43   43   43     Ga   31  --   1.28234301E+02  3.02386842E+01  3.32793317E-01  1.30267132E+01
  44   44   44     Ga   31  --   1.33512386E+02  2.98645296E+01  3.06618802E-01  1.29897094E+01
  45   45   45     Ga   31  --   1.14324011E+02  3.30806621E+01  6.60644818E-01  1.30319325E+01
  46   46   46     Ga   31  --   9.77117762E+01  3.05920932E+01  1.13705715E+00  1.30559018E+01
  47   47   47     Ga   31  --   9.92203904E+01  3.06380982E+01  1.12090010E+00  1.30345808E+01
  48   48   48     Ga   31  --   1.22586771E+02  3.08257794E+01  5.60341081E-01  1.30166480E+01
  49   49   49     Ga   31  --   1.73278011E+02  2.98321596E+01 -2.91066737E-01  1.31001450E+01
  50   50   50     Ga   31  --   1.48519837E+02  3.03129607E+01 -1.39390615E-01  1.31116138E+01
  51   51   51     Ga   31  --   1.04034726E+02  2.98856341E+01  1.17759485E+00  1.30223486E+01
  52   52   52     In   49  --   1.62368915E+02  4.74432068E+01  3.85882380E-01  1.30119523E+01
  53   53   53     In   49  --   1.54383891E+02  4.80392218E+01  3.32864915E-01  1.29944592E+01
  54   54   54     In   49  --   1.77573260E+02  4.80151695E+01 -1.42084957E-01  1.30202706E+01
  55   55   55     In   49  --   2.00958981E+02  4.76833148E+01 -2.19515646E-01  1.30380657E+01
  56   56   56     In   49  --   1.55197633E+02  4.74229945E+01  2.49693549E-01  1.29955807E+01
  57   57   57     In   49  --   1.53939333E+02  4.75263059E+01  4.46330479E-01  1.29754824E+01
  58   58   58     In   49  --   1.62012328E+02  4.73170068E+01  2.23832090E-01  1.30097391E+01
  59   59   59     In   49  --   2.07958156E+02  4.74313060E+01 -3.30299083E-01  1.30718628E+01
  60   60   60     In   49  --   1.75585639E+02  6.26565011E+01 -9.28132039E-02  1.30309797E+01
------------------------------------------------------------------------------------------------
  Sum                            6.76590401E+03  1.26885092E+03 -8.73303208E-10  5.04000005E+02
```

Further known sources of error: the cutoff or the Fourier grid.
